# The study of a defect in HSE06 for S32: TlAgAs3AuO9

Its self-consistent runs, the preliminary ones and those for corrections included. Energies and band edges depend on the cutoff and k-points, and different programs and functionals share no zero. A gap that is reported also takes in k-points off these meshes
| Program | Functional | Cutoff (eV) | Cell | Å³/atom | k-points | Energy (eV) | Band edges on its mesh (eV) | Pressure (GPa) | Largest force (eV/Å) |
| --- | --- | --- | --- | --- | --- | --- | --- | --- | --- |
| Our DFT code | r2scan+rvv10 | 500 | Tl2Ag2Au2As6O18 | 12.942 | 12 | −103830.01253 | 9.4869 11.1349 | −0.628 | 0.0905 |
| Our DFT code | r2scan+rvv10 | 500 | Tl2Ag2Au2As6O18 | 12.899 | 12 | −103830.01640 | 9.5404 11.2001 | 0.000 | 0.0096 |
| Our DFT code | r2scan+rvv10 | 500 | Tl2Ag2Au2As6O18 | 12.899 | 37 | −103830.01717 | 9.5340 11.2001 | 0.000 | 0.0090 |
| Our DFT code | r2scan (the frozen core as stored) | 500 | Tl2Ag2Au2As6O18 | 12.899 | 12 | −103858.37134 | 9.5533 11.2408 | 1.384 | 0.0498 |
| Our DFT code | r2scan (the frozen core as stored) | 500 | Tl2Ag2Au2As6O18 | 12.899 | 37 | −103858.37209 | 9.5462 11.2409 | 1.384 | 0.0494 |
| Our DFT code | r2scan (the frozen core as stored) | 500 | Tl2Ag2Au2As6O18 | 12.899 | 37 | −103858.37209 | 9.5462 11.2409 |  |  |
| Our DFT code | hse06 (the frozen core as stored) | 500 | Tl2Ag2Au2As6O18 | 12.899 | 8 | −103723.19407 | 9.1512 11.5368 |  |  |
| Our DFT code | r2scan (the frozen core as stored) | 500 | Tl2Ag2Au2As6O18 | 12.899 | 18 | −103858.37217 | 9.5662 11.2409 | 1.384 | 0.0494 |
| VASP | r2scan | 420 | Tl2Ag2Au2As6O18 | 12.899 | 18 | −477.89938 |  | −0.478 | 0.0587 |
| VASP | r2scan+rvv10 | 420 | Tl2Ag2Au2As6O18 | 12.899 | 18 | −472.22133 |  | −1.683 | 0.1048 |
| Our DFT code | r2scan | 500 | Tl2Ag2Au2As6O18 | 12.899 | 12 | −103858.34882 | 9.5550 11.2429 | 1.440 | 0.0413 |
| Our DFT code | r2scan | 500 | Tl2Ag2Au2As6O18 | 12.899 | 37 | −103858.34957 | 9.5479 11.2430 | 1.441 | 0.0410 |
| Our DFT code | r2scan | 500 | Tl2Ag2Au2As6O18 | 12.899 | 12 | −103858.34882 | 9.5550 11.2429 |  |  |
| Our DFT code | r2scan | 500 | Tl2Ag2Au2As6O18 | 12.899 | 17 | −103858.34962 | 9.4923 11.2430 |  |  |

Its other runs
| Program | Run | Functional | Cutoff or basis | Atoms | k-mesh | Charge | Energy (eV) | Levels round the gap (eV) |
| --- | --- | --- | --- | --- | --- | --- | --- | --- |
| VASP | supercell | pbesol | 300 eV | 90 | one point |  | −518.83918 | 4.163 4.398 5.974 6.606 |
| VASP | supercell | pbesol | 300 eV | 89 | one point | -1 | −510.77276 | 3.949 4.129 5.836 6.431 |
| VASP | supercell | pbesol | 300 eV | 89 | one point | +1 | −518.93345 | 3.571 3.862 4.037 5.818 |
| VASP | supercell | pbesol | 300 eV | 89 | one point | +1 | −518.93477 | 3.566 3.861 4.035 5.819 |
| VASP | supercell | pbesol | 300 eV | 89 | one point | +1 | −515.67300 | 4.180 4.604 5.527 5.992 |
| VASP | supercell | pbesol | 300 eV | 89 | one point | -1 | −506.16477 | 4.228 4.627 5.709 5.907 |
| VASP | supercell | pbesol | 300 eV | 89 | one point |  | −514.89046 | 3.889 4.054 5.822 6.426; 3.644 3.917 4.103 5.837 |
| VASP | supercell | pbesol | 300 eV | 89 | one point |  | −510.66658 | 4.065 4.259 5.707 5.890; 4.022 4.229 4.424 5.734 |
| VASP | supercell | pbesol | 300 eV | 89 | one point |  | −514.89077 | 3.890 4.054 5.822 6.425; 3.644 3.917 4.103 5.837 |
| VASP | supercell | r2scan+rvv10 | 420 eV | 90 | one point |  | −1416.72783 | 4.018 4.233 6.212 6.881 |
| VASP | supercell | r2scan+rvv10 | 420 eV | 89 | one point | -1 | −1390.72395 | 3.796 3.958 6.074 6.714 |
| VASP | supercell | r2scan+rvv10 | 420 eV | 89 | one point | +1 | −1395.45648 | 4.008 4.443 5.823 6.330 |
| VASP | supercell | r2scan+rvv10 | 420 eV | 89 | one point |  | −1390.21407 | 3.921 4.100 6.089 6.493; 3.913 4.096 4.578 6.102 |
| VASP | supercell distorted for a carrier | pbesol | 300 eV | 89 | one point | -1 | −510.41835 | 3.965 4.204 5.869 6.440 |
| VASP | supercell | pbesol | 300 eV | 90 | one point |  | −518.83877 | 4.163 4.399 5.974 6.606 |
| VASP | supercell | hse06 | 420 eV | 89 | one point | -1 | −612.06145 | 3.382 3.477 6.459 7.145 |
| VASP | supercell | hse06 | 420 eV | 90 | one point |  | −619.54734 | 3.599 3.748 6.591 7.319 |
| VASP | supercell | hse06 | 420 eV | 89 | one point |  | −615.64166 | 3.320 3.392 6.438 7.122; 3.039 3.432 3.736 6.472 |
